# The study of a defect in HSE06 for F3-1: DyZnBi2Cl11

Its self-consistent runs, the preliminary ones and those for corrections included. Energies and band edges depend on the cutoff and k-points, and different programs and functionals share no zero. A gap that is reported also takes in k-points off these meshes
| Program | Functional | Cutoff (eV) | Cell | Å³/atom | k-points | Energy (eV) | Band edges on its mesh (eV) | Pressure (GPa) | Largest force (eV/Å) |
| --- | --- | --- | --- | --- | --- | --- | --- | --- | --- |
| VASP | r2scan (4f in the core) | 600 | Dy3Bi6Zn3Cl33 | 26.248 | 7 | −742.42780 |  | 0.823 | 0.0565 |
| VASP | r2scan (4f in the core) | 600 | Dy3Bi6Zn3Cl33 | 26.248 | 20 | −742.42765 |  | 0.825 | 0.0557 |
| VASP | r2scan (4f in the core) | 600 | Dy3Bi6Zn3Cl33 | 26.248 | 20 | −742.42765 |  | 0.831 | 0.0597 |
| Our DFT code | hse06 (4f in the core) | 500 | Dy3Bi6Zn3Cl33 | 26.248 | 4 | −116598.51667 | 2.8794 7.2470 |  |  |
| VASP | r2scan (4f in the core) | 600 | Dy3Bi6Zn3Cl33 | 26.248 | 14 | −742.42763 |  | 0.823 | 0.0563 |
| VASP | r2scan (4f in the core) | 330 | Dy3Bi6Zn3Cl33 | 26.248 | 14 | −742.90559 |  | 0.589 | 0.0486 |
| VASP | r2scan+rvv10 (4f in the core) | 330 | Dy3Bi6Zn3Cl33 | 26.248 | 14 | −732.81243 |  | −0.145 | 0.0550 |
| VASP | hse06 (4f in the core) | 330 | Dy3Bi6Zn3Cl33 | 26.248 | 2 | −195.67787 |  |  |  |
| Our DFT code | hse06 (4f in the core) | 500 | Dy3Bi6Zn3Cl33 | 26.248 | 2 | −116598.54110 | 2.8359 7.3510 |  |  |
| Our DFT code | pbesol (4f in the core) | 500 | Dy3Bi6Zn3Cl33 | 26.248 | 7 | −142008.60734 | 3.2663 6.5636 | −0.401 | 0.1981 |
| Our DFT code | pbesol (4f in the core) | 500 | Dy3Bi6Zn3Cl33 | 26.248 | 20 | −142008.60729 | 3.2663 6.4632 | −0.401 | 0.1981 |
| Our DFT code | pbesol (4f in the core) | 500 | Dy3Bi6Zn3Cl33 | 26.248 | 20 | −142008.60729 | 3.2663 6.4632 |  |  |
| Our DFT code | pbesol (4f in the core) | 500 | Dy3Bi6Zn3Cl33 | 26.248 | 7 | −142008.60734 | 3.2663 6.5636 |  |  |

Its other runs
| Program | Run | Functional | Cutoff or basis | Atoms | k-mesh | Charge | Energy (eV) | Levels round the gap (eV) |
| --- | --- | --- | --- | --- | --- | --- | --- | --- |
| VASP | supercell | pbesol | 300 eV | 90 | one point |  | −342.61586 | 0.665 0.708 4.059 4.148 |
| VASP | supercell | pbesol | 300 eV | 90 | one point | +3 | −347.97567 | 0.721 0.755 0.795 3.827 |
| VASP | supercell | pbesol | 300 eV | 90 | one point | +3 | −348.51842 | 0.658 0.681 0.720 3.925 |
| VASP | supercell | pbesol | 300 eV | 90 | one point | +3 | −348.17415 | 0.669 0.703 0.747 3.975 |
| VASP | supercell | pbesol | 300 eV | 90 | one point | +1 | −347.01733 | 0.765 0.831 3.889 4.058 |
| VASP | supercell | pbesol | 300 eV | 90 | one point | +1 | −347.01839 | 0.759 0.820 3.876 4.053 |
| VASP | supercell | pbesol | 300 eV | 90 | one point | +1 | −347.01172 | 0.760 0.819 3.884 4.068 |
| VASP | supercell | pbesol | 300 eV | 90 | one point | +1 | −347.01730 | 0.755 0.812 3.877 4.052 |
| VASP | supercell | pbesol | 300 eV | 90 | one point | +1 | −347.01826 | 0.759 0.821 3.882 4.059 |
| VASP | supercell | pbesol | 300 eV | 90 | one point | -1 | −340.70452 | 1.124 2.224 4.033 4.115 |
| VASP | supercell | pbesol | 300 eV | 90 | one point | -1 | −340.70318 | 1.113 2.245 4.032 4.116 |
| VASP | supercell | pbesol | 300 eV | 90 | one point | -1 | −340.62970 | 0.919 2.212 3.984 4.108 |
| VASP | supercell | pbesol | 300 eV | 90 | one point | -1 | −340.70593 | 1.124 2.241 4.036 4.109 |
| VASP | supercell | pbesol | 300 eV | 90 | one point | -1 | −340.70317 | 1.122 2.226 4.033 4.120 |
| VASP | supercell | pbesol | 300 eV | 90 | one point |  | −343.63026 | 0.813 2.892 4.113 4.234; 0.776 0.815 3.617 4.165 |
| VASP | supercell | pbesol | 300 eV | 90 | one point |  | −343.62696 | 0.817 2.883 4.115 4.231; 0.779 0.819 3.611 4.167 |
| VASP | supercell | pbesol | 300 eV | 90 | one point |  | −343.63039 | 0.811 2.892 4.112 4.233; 0.775 0.813 3.615 4.164 |
| VASP | supercell | pbesol | 300 eV | 90 | one point | +2 | −347.81777 | 0.689 0.711 3.912 4.086; 0.704 0.723 0.780 3.915 |
| VASP | supercell | pbesol | 300 eV | 90 | one point | +2 | −347.81689 | 0.689 0.712 3.921 4.087; 0.705 0.722 0.779 3.924 |
| VASP | supercell | r2scan+rvv10 | 330 eV | 90 | one point |  | −1465.64767 | 0.376 0.398 4.260 4.344 |
| VASP | supercell | r2scan+rvv10 | 330 eV | 90 | one point | +1 | −1516.82579 | 0.457 0.516 4.061 4.238 |
| VASP | supercell | r2scan+rvv10 | 330 eV | 90 | one point | -1 | −1510.59138 | 0.833 2.078 4.186 4.307 |
| VASP | supercell | r2scan+rvv10 | 330 eV | 90 | one point |  | −1513.49065 | 0.505 2.618 4.257 4.408; 0.463 0.508 3.866 4.335 |
| VASP | supercell | pbesol | 300 eV | 90 | one point |  | −342.61334 | 0.663 0.712 4.065 4.155 |
| VASP | supercell | hse06 | 330 eV | 90 | one point | +1 | −395.84754 | −0.011 0.035 4.221 4.412 |
| VASP | supercell | hse06 | 330 eV | 90 | one point |  | −391.36785 | −0.056 −0.054 4.450 4.543 |
| VASP | supercell | hse06 | 330 eV | 90 | one point |  | −392.42271 | 0.032 2.293 4.431 4.584; −0.008 0.037 4.012 4.504 |
| VASP | supercell | hse06 | 330 eV | 90 | one point | -1 | −389.56210 | 0.417 1.777 4.360 4.493 |
